# Powder patterns and thermal motion: Ho2Re3H18, polymorph S32

DFT here is VASP in r²SCAN+rVV10.

The nominal charges in Ho2Re3H18 are Ho +3, Re +4 and H -1.

Conventional cell of polymorph S32 in DFT, without thermal expansion
| Space group | a (Å) | b | c | α (°) | β | γ |
| --- | --- | --- | --- | --- | --- | --- |
| P1 | 4.547 | 8.363 | 9.553 | 76.2 | 89.4 | 74.3 |

Its highest X-ray peaks from 2θ = 3.1° to 70°, simulated for a wavelength of 1.5406 Å and lines 0.12° wide, each given by the reflection that adds the most at its top, and how far the learned potential's own cell would shift that
| h k l | d (Å) | 2θ (°) | Peak's height (highest = 100) | Shift in 2θ (°) |
| --- | --- | --- | --- | --- |
| 1 1 2 | 3.307 | 26.94 | 76 | 0.21 |
| 1 0 −2 | 3.275 | 27.20 | 80 | −0.01 |
| 0 3 0 | 2.602 | 34.44 | 77 | 0.07 |
| 1 −1 2 | 2.574 | 34.82 | 88 | 0.26 |
| −1 2 2 | 2.469 | 36.35 | 100 | −0.09 |
| 2 1 0 | 2.273 | 39.61 | 79 | 0.18 |

Mean square displacements in S32 at 300 K, in the learned potential (Å²)
| H | Ho | Re |
| --- | --- | --- |
| 0.0437 | 0.0092 | 0.0071 |

Limits and warnings
Texture, absorption, anomalous scattering and diffuse scattering are left out.
No thermal expansion could be calculated for S32, so its cell is the static one, and a warm sample's lines would shift.
With the force constants interpolated between the supercell's own wave vectors, S32 has imaginary modes down to 0.82i THz, which are left out of any sum that meets them. At q = (1/2, 0, 0) in the conventional cell's reciprocal axes, interpolation gives 0.79i THz, and a supercell that holds that wave vector gives 0.81i THz. So the structure may distort when cold, and values that hang on the lowest modes are unsure.
In S32 41% of the rms force at 300 K isn't harmonic, so its values at that temperature and above are rough.
For Ho in S32 48% of the rms force isn't harmonic at 100 K, so that element's motion is rough from there.
No separate long-range electric term is added to the phonons, so the splitting of longitudinal from transverse optical modes is missing at Γ and rough near it.
Ordinary hydrogen gives neutrons a large incoherent background, and the deuteride's strengths would differ.
